# A search for the voltage window for F3-1: K2AgPb3AuO6

Its self-consistent runs, the preliminary ones and those for corrections included. Energies and band edges depend on the cutoff and k-points, and different programs and functionals share no zero
| Program | Functional | Cutoff (eV) | Cell | Å³/atom | k-points | Energy (eV) | Pressure (GPa) | Largest force (eV/Å) |
| --- | --- | --- | --- | --- | --- | --- | --- | --- |
| VASP | r2scan+rvv10 (spin) | 500 | Ag1Au1 | 17.604 | 24 | −68.32530 |  | 0.0000 |
| VASP | r2scan+rvv10 | 600 | Ag1Au1 | 17.096 | 60 | −68.33997 | −0.061 | 0.0000 |
| VASP | r2scan+rvv10 (spin) | 500 | Ag1Au1 | 17.096 | 120 | −68.32110 |  | 0.0000 |
| VASP | r2scan+rvv10 | 500 | Ag1Au1 | 17.096 | 120 | −68.32110 |  | 0.0000 |
| VASP | r2scan+rvv10 | 600 | Ag1Au1 | 17.096 | 275 | −68.34628 | −0.111 | 0.0000 |
| VASP | r2scan+rvv10 (spin) | 500 | Pb2O2 | 21.230 | 15 | −127.69111 |  | 0.1246 |
| VASP | r2scan+rvv10 | 600 | Pb2O2 | 19.862 | 9 | −127.71699 | 0.053 | 0.0000 |
| VASP | r2scan+rvv10 | 600 | Pb2O2 | 19.862 | 39 | −127.71954 | 0.024 | 0.0107 |
| VASP | r2scan+rvv10 (spin) | 500 | K8Pb12O28 | 15.917 | 5 | −955.35296 |  | 0.1597 |
| VASP | r2scan+rvv10 | 600 | K8Pb12O28 | 15.473 | 4 | −955.46582 | 0.044 | 0.0145 |
| VASP | r2scan+rvv10 | 600 | K8Pb12O28 | 15.473 | 12 | −955.48476 | 0.047 | 0.0145 |
| VASP | r2scan+rvv10 (spin) | 500 | K4Pb4O8 | 17.769 | 14 | −323.57803 |  | 0.0906 |
| VASP | r2scan+rvv10 | 600 | K4Pb4O8 | 17.159 | 7 | −323.61507 | 0.102 | 0.0186 |
| VASP | r2scan+rvv10 | 600 | K4Pb4O8 | 17.159 | 42 | −323.62171 | 0.092 | 0.0214 |
| VASP | r2scan+rvv10 (spin) | 500 | Ag4Au3 | 17.611 | 16 | −224.06840 |  | 0.0350 |
| VASP | r2scan+rvv10 | 600 | Ag4Au3 | 17.110 | 21 | −223.78952 | 0.027 | 0.0051 |
| VASP | r2scan+rvv10 (spin) | 500 | Ag4Au3 | 17.110 | 47 | −223.76349 |  | 0.0639 |
| VASP | r2scan+rvv10 | 500 | Ag4Au3 | 17.110 | 47 | −223.76349 |  | 0.0588 |
| VASP | r2scan+rvv10 | 600 | Ag4Au3 | 17.110 | 83 | −223.83519 | −0.193 | 0.0642 |
| VASP | r2scan+rvv10 (spin) | 500 | Ag4Au6 | 17.627 | 8 | −371.96449 |  | 0.0350 |
| VASP | r2scan+rvv10 | 600 | Ag4Au6 | 17.082 | 12 | −372.35796 | 0.126 | 0.0029 |
| VASP | r2scan+rvv10 (spin) | 500 | Ag4Au6 | 17.082 | 28 | −372.26657 |  | 0.0187 |
| VASP | r2scan+rvv10 | 500 | Ag4Au6 | 17.082 | 28 | −372.26657 |  | 0.0211 |
| VASP | r2scan+rvv10 | 600 | Ag4Au6 | 17.082 | 44 | −372.32102 | 0.356 | 0.0327 |
| VASP | r2scan+rvv10 (spin) | 500 | K4Pb8O14 | 18.241 | 7 | −592.04523 |  | 0.1855 |
| VASP | r2scan+rvv10 | 600 | K4Pb8O14 | 17.625 | 6 | −592.14181 | −0.008 | 0.0059 |
| VASP | r2scan+rvv10 | 600 | K4Pb8O14 | 17.625 | 28 | −592.14137 | −0.047 | 0.0096 |
| VASP | r2scan+rvv10 (spin) | 500 | K8Pb4O12 | 16.220 | 6 | −391.68637 |  | 0.0422 |
| VASP | r2scan+rvv10 | 600 | K8Pb4O12 | 15.939 | 6 | −391.72167 | −0.003 | 0.0006 |
| VASP | r2scan+rvv10 | 600 | K8Pb4O12 | 15.939 | 10 | −391.72417 | 0.000 | 0.0005 |
| VASP | r2scan+rvv10 (spin) | 500 | Pb12O16 | 18.904 | 6 | −792.22585 |  | 0.1072 |
| VASP | r2scan+rvv10 | 600 | Pb12O16 | 18.153 | 5 | −792.31254 | 0.061 | 0.0243 |
| VASP | r2scan+rvv10 | 600 | Pb12O16 | 18.149 | 5 | −792.31401 | −0.006 | 0.0056 |
| VASP | r2scan+rvv10 | 600 | Pb12O16 | 18.149 | 16 | −792.32475 | −0.034 | 0.0062 |
